# A comparison of methods: Sr3Sn2Mo7O28

The nominal charges in Sr3Sn2Mo7O28 are Sr +2, Sn +4, Mo +6 and O -2.

VASP's OUTCAR for polymorph F1, relaxed in r2SCAN+D3(BJ)
  FREE ENERGIE OF THE ION-ELECTRON SYSTEM (eV)
  ---------------------------------------------------
  free  energy   TOTEN  =      -561.17697835 eV
  energy  without entropy=     -561.17697835  energy(sigma->0) =     -561.17697835
 Edisp (eV)   -3.58868
  in kB      -2.98391    -3.16230    -3.08068    -0.02529     0.05602    -0.05212
  external pressure =       -3.08 kB  Pullay stress =        0.00 kB
 VOLUME and BASIS-vectors are now :
 -----------------------------------------------------------------------------
  energy-cutoff  :      600.00
  volume of cell :      515.46
      direct lattice vectors                 reciprocal lattice vectors
     7.424455209 -0.001936511  0.001619165     0.134694321  0.024126820  0.009122670
    -1.313323779  7.331851344  0.000328395     0.000024532  0.136393326  0.050639006
    -0.011604639 -3.515729107  9.469425048    -0.000023032 -0.000008855  0.105599716
  length of vectors
     7.424455638  7.448547750 10.101014631     0.137141848  0.145490374  0.105599719

VASP's OUTCAR for polymorph F1, relaxed in r2SCAN+D4
  FREE ENERGIE OF THE ION-ELECTRON SYSTEM (eV)
  ---------------------------------------------------
  free  energy   TOTEN  =      -560.82818966 eV
  energy  without entropy=     -560.82818966  energy(sigma->0) =     -560.82818966
  Edisp (eV):   -3.23445
  in kB      -2.90492    -3.13047    -2.98444    -0.02338     0.06334    -0.09405
  external pressure =       -3.01 kB  Pullay stress =        0.00 kB
 VOLUME and BASIS-vectors are now :
 -----------------------------------------------------------------------------
  energy-cutoff  :      600.00
  volume of cell :      516.33
      direct lattice vectors                 reciprocal lattice vectors
     7.427910253 -0.002666723  0.002030236     0.134633539  0.024123588  0.009106295
    -1.314654990  7.336570468  0.001345645     0.000035107  0.136300480  0.050589031
    -0.010741379 -3.516521483  9.474463750    -0.000028855 -0.000024528  0.105537734
  length of vectors
     7.427911009  7.453427787 10.106013163     0.137080494  0.145385942  0.105537741

VASP's OUTCAR for polymorph F1, relaxed in r2SCAN+rVV10
  FREE ENERGIE OF THE ION-ELECTRON SYSTEM (eV)
  ---------------------------------------------------
  free  energy   TOTEN  =      -548.88695592 eV
  energy  without entropy=     -548.88695592  energy(sigma->0) =     -548.88695592
  in kB      -3.69037    -3.74187    -3.59566     0.06500    -0.04692     0.02839
  external pressure =       -3.68 kB  Pullay stress =        0.00 kB
 VOLUME and BASIS-vectors are now :
 -----------------------------------------------------------------------------
  energy-cutoff  :      600.00
  volume of cell :      514.20
      direct lattice vectors                 reciprocal lattice vectors
     7.419118021 -0.001013024  0.001268468     0.134788631  0.024096130  0.009184334
    -1.309468686  7.325014047 -0.000326558     0.000009974  0.136522552  0.050690421
    -0.016673170 -3.513189944  9.461942082    -0.000018069  0.000001481  0.105687067
  length of vectors
     7.419118199  7.441138296 10.093122884     0.137233197  0.145629414  0.105687068

VASP's OUTCAR for polymorph S33, relaxed in r2SCAN+D3(BJ)
  FREE ENERGIE OF THE ION-ELECTRON SYSTEM (eV)
  ---------------------------------------------------
  free  energy   TOTEN  =      -560.98479027 eV
  energy  without entropy=     -560.98479027  energy(sigma->0) =     -560.98479027
 Edisp (eV)   -3.15274
  in kB      -3.53478    -3.61436    -3.46250    -0.04295     0.06873    -0.03893
  external pressure =       -3.54 kB  Pullay stress =        0.00 kB
 VOLUME and BASIS-vectors are now :
 -----------------------------------------------------------------------------
  energy-cutoff  :      600.00
  volume of cell :      671.85
      direct lattice vectors                 reciprocal lattice vectors
     6.845071082  0.003153818 -0.002527800     0.146091766 -0.019903249 -0.021461160
     0.929536181  6.821288694  0.001480594    -0.000069566  0.146610529 -0.005459266
     2.186941447  0.536842009 14.389214607     0.000025672 -0.000018582  0.069493288
  length of vectors
     6.845072276  6.884331423 14.564354062     0.148995049  0.146712153  0.069493295

VASP's OUTCAR for polymorph S33, relaxed in r2SCAN+D4
  FREE ENERGIE OF THE ION-ELECTRON SYSTEM (eV)
  ---------------------------------------------------
  free  energy   TOTEN  =      -560.44496370 eV
  energy  without entropy=     -560.44496370  energy(sigma->0) =     -560.44496370
  Edisp (eV):   -2.61061
  in kB      -1.35598    -1.52315    -1.26879     0.04466     0.03481     0.02637
  external pressure =       -1.38 kB  Pullay stress =        0.00 kB
 VOLUME and BASIS-vectors are now :
 -----------------------------------------------------------------------------
  energy-cutoff  :      600.00
  volume of cell :      672.43
      direct lattice vectors                 reciprocal lattice vectors
     6.846856271 -0.012955823 -0.000467631     0.146013491 -0.019809217 -0.021322069
     0.925224235  6.813841581  0.005550631     0.000277247  0.146727147 -0.005773993
     2.180616153  0.562935165 14.409861880     0.000004632 -0.000057162  0.069398450
  length of vectors
     6.846868544  6.876373156 14.584790098     0.148885779  0.146840973  0.069398474

VASP's OUTCAR for polymorph S33, relaxed in r2SCAN+rVV10
  FREE ENERGIE OF THE ION-ELECTRON SYSTEM (eV)
  ---------------------------------------------------
  free  energy   TOTEN  =      -547.85096262 eV
  energy  without entropy=     -547.85096262  energy(sigma->0) =     -547.85096262
  in kB      -2.12382    -2.09795    -2.09854    -0.07766    -0.02305     0.00163
  external pressure =       -2.11 kB  Pullay stress =        0.00 kB
 VOLUME and BASIS-vectors are now :
 -----------------------------------------------------------------------------
  energy-cutoff  :      600.00
  volume of cell :      665.05
      direct lattice vectors                 reciprocal lattice vectors
     6.829374987 -0.008764886  0.005401564     0.146417368 -0.020158220 -0.021437865
     0.932987997  6.780936616 -0.004010014     0.000193607  0.147442342 -0.005534880
     2.176320048  0.536196838 14.359745335    -0.000055022  0.000048757  0.069645636
  length of vectors
     6.829382748  6.844821698 14.533621781     0.149345176  0.147546320  0.069645675

VASP's OUTCAR for polymorph S37, relaxed in r2SCAN+D3(BJ)
  FREE ENERGIE OF THE ION-ELECTRON SYSTEM (eV)
  ---------------------------------------------------
  free  energy   TOTEN  =      -560.99035753 eV
  energy  without entropy=     -560.99035753  energy(sigma->0) =     -560.99035753
 Edisp (eV)   -3.02993
  in kB      -2.75657    -2.76279    -2.54236    -0.15703     0.01758     0.21266
  external pressure =       -2.69 kB  Pullay stress =        0.00 kB
 VOLUME and BASIS-vectors are now :
 -----------------------------------------------------------------------------
  energy-cutoff  :      600.00
  volume of cell :      671.29
      direct lattice vectors                 reciprocal lattice vectors
     6.885907310 -0.023680545  0.016913622     0.145200776 -0.025355580 -0.025986246
     1.187937046  6.825316734 -0.021953192     0.000515303  0.146408198 -0.004807072
     2.635819243  0.459566487 14.279493571    -0.000171194  0.000255120  0.070053884
  length of vectors
     6.885968800  6.927959649 14.527996458     0.149671159  0.146487999  0.070054558

VASP's OUTCAR for polymorph S37, relaxed in r2SCAN+D4
  FREE ENERGIE OF THE ION-ELECTRON SYSTEM (eV)
  ---------------------------------------------------
  free  energy   TOTEN  =      -560.58858528 eV
  energy  without entropy=     -560.58858528  energy(sigma->0) =     -560.58858528
  Edisp (eV):   -2.59693
  in kB      -2.49139    -2.56663    -2.70149     0.18035     0.03852    -0.24381
  external pressure =       -2.59 kB  Pullay stress =        0.00 kB
 VOLUME and BASIS-vectors are now :
 -----------------------------------------------------------------------------
  energy-cutoff  :      600.00
  volume of cell :      679.09
      direct lattice vectors                 reciprocal lattice vectors
     6.916462171 -0.059529123  0.043079915     0.144535447 -0.024643383 -0.026484451
     1.157688327  6.834604821 -0.041563558     0.001283860  0.146070752 -0.004278292
     2.698742582  0.396836947 14.358785640    -0.000429926  0.000496759  0.069710848
  length of vectors
     6.916852504  6.932084308 14.615588122     0.148994019  0.146139032  0.069713944

VASP's OUTCAR for polymorph S37, relaxed in r2SCAN+rVV10
  FREE ENERGIE OF THE ION-ELECTRON SYSTEM (eV)
  ---------------------------------------------------
  free  energy   TOTEN  =      -547.96197621 eV
  energy  without entropy=     -547.96197621  energy(sigma->0) =     -547.96197621
  in kB      -3.38604    -3.44458    -3.43926     0.01488     0.03214     0.03822
  external pressure =       -3.42 kB  Pullay stress =        0.00 kB
 VOLUME and BASIS-vectors are now :
 -----------------------------------------------------------------------------
  energy-cutoff  :      600.00
  volume of cell :      663.56
      direct lattice vectors                 reciprocal lattice vectors
     6.861276932  0.032702830 -0.023115523     0.145775822 -0.024976755 -0.026325552
     1.174754866  6.824070209  0.030682327    -0.000714718  0.146683941 -0.004624614
     2.639000212  0.459827522 14.177002569     0.000239233 -0.000358183  0.070503857
  length of vectors
     6.861393805  6.924516201 14.427860732     0.150224709  0.146758565  0.070505173

VASP's OUTCAR for polymorph S45, relaxed in r2SCAN+D3(BJ)
  FREE ENERGIE OF THE ION-ELECTRON SYSTEM (eV)
  ---------------------------------------------------
  free  energy   TOTEN  =      -560.88457820 eV
  energy  without entropy=     -560.88457820  energy(sigma->0) =     -560.88457820
 Edisp (eV)   -3.05484
  in kB      -2.75237    -2.79644    -2.64635    -0.16182     0.02090    -0.02103
  external pressure =       -2.73 kB  Pullay stress =        0.00 kB
 VOLUME and BASIS-vectors are now :
 -----------------------------------------------------------------------------
  energy-cutoff  :      600.00
  volume of cell :      665.42
      direct lattice vectors                 reciprocal lattice vectors
     6.798568789 -0.016889046  0.011051996     0.147072889 -0.022888074 -0.024584667
     1.059459977  6.821851489 -0.013065261     0.000381267  0.146508164 -0.010648690
     2.558946089  1.035906957 14.343968271    -0.000112972  0.000151083  0.069724958
  length of vectors
     6.798598750  6.903642798 14.607215138     0.150859883  0.146895139  0.069725213

VASP's OUTCAR for polymorph S45, relaxed in r2SCAN+D4
  FREE ENERGIE OF THE ION-ELECTRON SYSTEM (eV)
  ---------------------------------------------------
  free  energy   TOTEN  =      -560.47522038 eV
  energy  without entropy=     -560.47522038  energy(sigma->0) =     -560.47522038
  Edisp (eV):   -2.62436
  in kB      -2.47871    -2.50772    -2.60370    -0.07885     0.00283     0.05789
  external pressure =       -2.53 kB  Pullay stress =        0.00 kB
 VOLUME and BASIS-vectors are now :
 -----------------------------------------------------------------------------
  energy-cutoff  :      600.00
  volume of cell :      670.27
      direct lattice vectors                 reciprocal lattice vectors
     6.817816576 -0.040272416  0.022022742     0.146622207 -0.022414692 -0.024792900
     1.038996871  6.826932172 -0.027571002     0.000897368  0.146300624 -0.010271656
     2.585531048  0.994548206 14.391369464    -0.000222653  0.000314584  0.069504352
  length of vectors
     6.817971086  6.905597551 14.655565904     0.150383436  0.146663509  0.069505420

VASP's OUTCAR for polymorph S45, relaxed in r2SCAN+rVV10
  FREE ENERGIE OF THE ION-ELECTRON SYSTEM (eV)
  ---------------------------------------------------
  free  energy   TOTEN  =      -547.87254501 eV
  energy  without entropy=     -547.87254501  energy(sigma->0) =     -547.87254501
  in kB      -2.20828    -2.25501    -2.23763     0.02596    -0.02108     0.02332
  external pressure =       -2.23 kB  Pullay stress =        0.00 kB
 VOLUME and BASIS-vectors are now :
 -----------------------------------------------------------------------------
  energy-cutoff  :      600.00
  volume of cell :      659.09
      direct lattice vectors                 reciprocal lattice vectors
     6.777865412  0.027946150 -0.008517030     0.147601196 -0.022578899 -0.024650543
     1.045080630  6.819182882  0.011582236    -0.000618605  0.146758187 -0.010742706
     2.544245126  1.055130655 14.267837130     0.000088611 -0.000132612  0.070081714
  length of vectors
     6.777928376  6.898810249 14.531264926     0.151339252  0.147152145  0.070081895

VASP's OUTCAR for polymorph S57, relaxed in r2SCAN+D3(BJ)
  FREE ENERGIE OF THE ION-ELECTRON SYSTEM (eV)
  ---------------------------------------------------
  free  energy   TOTEN  =      -560.79101230 eV
  energy  without entropy=     -560.79101230  energy(sigma->0) =     -560.79101230
 Edisp (eV)   -3.10513
  in kB      -4.88536    -4.83937    -4.88488     0.01297    -0.16968     0.07687
  external pressure =       -4.87 kB  Pullay stress =        0.00 kB
 VOLUME and BASIS-vectors are now :
 -----------------------------------------------------------------------------
  energy-cutoff  :      600.00
  volume of cell :      669.61
      direct lattice vectors                 reciprocal lattice vectors
     6.878727818  0.001679181  0.000517266     0.145382216 -0.023336534 -0.010651604
     1.093981030  6.815475976 -0.000394181    -0.000034576  0.146729489 -0.016528264
     1.304808563  1.609257052 14.283433340    -0.000005266  0.000004894  0.070011108
  length of vectors
     6.878728043  6.902717394 14.432903437     0.147628044  0.147657468  0.070011108

VASP's OUTCAR for polymorph S57, relaxed in r2SCAN+D4
  FREE ENERGIE OF THE ION-ELECTRON SYSTEM (eV)
  ---------------------------------------------------
  free  energy   TOTEN  =      -560.30982879 eV
  energy  without entropy=     -560.30982879  energy(sigma->0) =     -560.30982879
  Edisp (eV):   -2.61172
  in kB      -4.46646    -4.59887    -4.28299    -0.04799    -0.01166     0.00232
  external pressure =       -4.45 kB  Pullay stress =        0.00 kB
 VOLUME and BASIS-vectors are now :
 -----------------------------------------------------------------------------
  energy-cutoff  :      600.00
  volume of cell :      672.90
      direct lattice vectors                 reciprocal lattice vectors
     6.886024290 -0.004803644  0.010150048     0.145221154 -0.023308242 -0.010675949
     1.094254277  6.813870404  0.008385763     0.000125976  0.146758940 -0.016009256
     1.305384262  1.563508002 14.343154219    -0.000102841 -0.000069309  0.069736586
  length of vectors
     6.886033446  6.901180524 14.487051401     0.147466721  0.147629600  0.069736697

VASP's OUTCAR for polymorph S57, relaxed in r2SCAN+rVV10
  FREE ENERGIE OF THE ION-ELECTRON SYSTEM (eV)
  ---------------------------------------------------
  free  energy   TOTEN  =      -547.70961157 eV
  energy  without entropy=     -547.70961157  energy(sigma->0) =     -547.70961157
  in kB      -2.62359    -2.37220    -2.59621     0.11861    -0.00317     0.06326
  external pressure =       -2.53 kB  Pullay stress =        0.00 kB
 VOLUME and BASIS-vectors are now :
 -----------------------------------------------------------------------------
  energy-cutoff  :      600.00
  volume of cell :      662.61
      direct lattice vectors                 reciprocal lattice vectors
     6.881757128 -0.010421533 -0.009533457     0.145253566 -0.023573186 -0.016213383
     1.098129388  6.760294944  0.008975347     0.000209668  0.147902197 -0.010330005
     1.750295759  0.991978163 14.238398945     0.000097124 -0.000109016  0.070228271
  length of vectors
     6.881771623  6.848909142 14.379831725     0.148044477  0.148262648  0.070228423

VASP's OUTCAR for polymorph S62, relaxed in r2SCAN+D3(BJ)
  FREE ENERGIE OF THE ION-ELECTRON SYSTEM (eV)
  ---------------------------------------------------
  free  energy   TOTEN  =      -560.83807689 eV
  energy  without entropy=     -560.83807689  energy(sigma->0) =     -560.83807689
 Edisp (eV)   -3.22045
  in kB      -2.56585    -2.75959    -2.64940    -0.02311    -0.26458     0.07331
  external pressure =       -2.66 kB  Pullay stress =        0.00 kB
 VOLUME and BASIS-vectors are now :
 -----------------------------------------------------------------------------
  energy-cutoff  :      600.00
  volume of cell :      658.15
      direct lattice vectors                 reciprocal lattice vectors
     6.910512944  0.039167923  0.042994740     0.144917813 -0.016139609 -0.019171423
     0.768882637  6.926774481 -0.019332952    -0.000790388  0.144442381 -0.004547524
     1.870838406  0.443706648 13.768229550    -0.000453652  0.000253222  0.072684462
  length of vectors
     6.910757688  6.969344229 13.901836457     0.147068702  0.144516110  0.072686318

VASP's OUTCAR for polymorph S62, relaxed in r2SCAN+D4
  FREE ENERGIE OF THE ION-ELECTRON SYSTEM (eV)
  ---------------------------------------------------
  free  energy   TOTEN  =      -560.24617255 eV
  energy  without entropy=     -560.24617255  energy(sigma->0) =     -560.24617255
  Edisp (eV):   -2.63737
  in kB      -2.67988    -2.88546    -2.72319    -0.04468    -0.01721     0.12847
  external pressure =       -2.76 kB  Pullay stress =        0.00 kB
 VOLUME and BASIS-vectors are now :
 -----------------------------------------------------------------------------
  energy-cutoff  :      600.00
  volume of cell :      653.17
      direct lattice vectors                 reciprocal lattice vectors
     6.914893160 -0.001350182  0.016767572     0.144657961 -0.015203899 -0.018778849
     0.728693979  6.936509389 -0.002694704     0.000040275  0.144158556 -0.005001081
     1.817873036  0.472037119 13.621335493    -0.000178063  0.000047235  0.073436368
  length of vectors
     6.914913622  6.974680256 13.750209526     0.146661957  0.144245283  0.073436599

VASP's OUTCAR for polymorph S62, relaxed in r2SCAN+rVV10
  FREE ENERGIE OF THE ION-ELECTRON SYSTEM (eV)
  ---------------------------------------------------
  free  energy   TOTEN  =      -547.76509072 eV
  energy  without entropy=     -547.76509072  energy(sigma->0) =     -547.76509072
  in kB      -2.49941    -2.43724    -2.54795    -0.01725     0.01984    -0.02502
  external pressure =       -2.49 kB  Pullay stress =        0.00 kB
 VOLUME and BASIS-vectors are now :
 -----------------------------------------------------------------------------
  energy-cutoff  :      600.00
  volume of cell :      643.99
      direct lattice vectors                 reciprocal lattice vectors
     6.898407014 -0.018183153 -0.048133955     0.144782581 -0.015509240 -0.019712111
     0.746878034  6.919139712  0.041818455     0.000351870  0.144513815 -0.004162836
     1.876080323  0.383667152 13.477671610     0.000515983 -0.000503786  0.074139309
  length of vectors
     6.898598903  6.959459026 13.613027213     0.146939102  0.144574188  0.074142816

VASP's OUTCAR for polymorph S71, relaxed in r2SCAN+D3(BJ)
  FREE ENERGIE OF THE ION-ELECTRON SYSTEM (eV)
  ---------------------------------------------------
  free  energy   TOTEN  =      -560.77781385 eV
  energy  without entropy=     -560.77781385  energy(sigma->0) =     -560.77781385
 Edisp (eV)   -3.17811
  in kB      -1.84476    -2.09994    -2.38729    -0.14976     0.28872    -0.07810
  external pressure =       -2.11 kB  Pullay stress =        0.00 kB
 VOLUME and BASIS-vectors are now :
 -----------------------------------------------------------------------------
  energy-cutoff  :      600.00
  volume of cell :      666.02
      direct lattice vectors                 reciprocal lattice vectors
     6.911892258  0.028949860  0.021644818     0.144804636 -0.020596728 -0.012833175
     0.968901189  6.797051693  0.023716686    -0.000574099  0.147251974 -0.013620552
     1.445440136  1.318520778 14.193621310    -0.000219863 -0.000214640  0.070496513
  length of vectors
     6.911986775  6.865802482 14.327828869     0.146824038  0.147881685  0.070497182

VASP's OUTCAR for polymorph S71, relaxed in r2SCAN+D4
  FREE ENERGIE OF THE ION-ELECTRON SYSTEM (eV)
  ---------------------------------------------------
  free  energy   TOTEN  =      -560.28593862 eV
  energy  without entropy=     -560.28593862  energy(sigma->0) =     -560.28593862
  Edisp (eV):   -2.63031
  in kB      -5.21534    -5.41788    -5.37801     0.03824    -0.03369    -0.07888
  external pressure =       -5.34 kB  Pullay stress =        0.00 kB
 VOLUME and BASIS-vectors are now :
 -----------------------------------------------------------------------------
  energy-cutoff  :      600.00
  volume of cell :      667.56
      direct lattice vectors                 reciprocal lattice vectors
     6.902856508  0.017697680  0.015809181     0.144948580 -0.020203466 -0.012758217
     0.956521719  6.846782520  0.024903550    -0.000343299  0.146151844 -0.013713726
     1.429706668  1.329882460 14.137219300    -0.000161486 -0.000234862  0.070773693
  length of vectors
     6.902897298  6.913319381 14.271426630     0.146904878  0.146794229  0.070774267

VASP's OUTCAR for polymorph S71, relaxed in r2SCAN+rVV10
  FREE ENERGIE OF THE ION-ELECTRON SYSTEM (eV)
  ---------------------------------------------------
  free  energy   TOTEN  =      -547.72826406 eV
  energy  without entropy=     -547.72826406  energy(sigma->0) =     -547.72826406
  in kB      -1.99640    -2.26838    -2.24853     0.08579    -0.03336     0.06585
  external pressure =       -2.17 kB  Pullay stress =        0.00 kB
 VOLUME and BASIS-vectors are now :
 -----------------------------------------------------------------------------
  energy-cutoff  :      600.00
  volume of cell :      650.84
      direct lattice vectors                 reciprocal lattice vectors
     6.869461172 -0.022850207  0.000748475     0.145504980 -0.020508509 -0.012604453
     0.957087311  6.804149156 -0.022371814     0.000490005  0.146854455 -0.013919645
     1.390522522  1.314185177 13.913810966    -0.000007039  0.000237228  0.071849332
  length of vectors
     6.869499217  6.871168922 14.044741762     0.147482780  0.147513482  0.071849724

VASP's OUTCAR for polymorph S44, relaxed in r2SCAN+D3(BJ)
  FREE ENERGIE OF THE ION-ELECTRON SYSTEM (eV)
  ---------------------------------------------------
  free  energy   TOTEN  =      -560.41404499 eV
  energy  without entropy=     -560.41404499  energy(sigma->0) =     -560.41404499
 Edisp (eV)   -3.41092
  in kB      -3.23478    -3.17930    -3.15140    -0.00978     0.13669    -0.09010
  external pressure =       -3.19 kB  Pullay stress =        0.00 kB
 VOLUME and BASIS-vectors are now :
 -----------------------------------------------------------------------------
  energy-cutoff  :      600.00
  volume of cell :      542.84
      direct lattice vectors                 reciprocal lattice vectors
     7.386769538  0.012244122 -0.012505156     0.135364454  0.016815244  0.008949212
    -0.916570623  7.377181601  0.002455253    -0.000171450  0.135521364  0.031417329
    -0.371584033 -2.309414156  9.959829808     0.000170000 -0.000012296  0.100406813
  length of vectors
     7.386790271  7.433903154 10.230820018     0.136698121  0.139115485  0.100406958

VASP's OUTCAR for polymorph S44, relaxed in r2SCAN+D4
  FREE ENERGIE OF THE ION-ELECTRON SYSTEM (eV)
  ---------------------------------------------------
  free  energy   TOTEN  =      -560.11896255 eV
  energy  without entropy=     -560.11896255  energy(sigma->0) =     -560.11896255
  Edisp (eV):   -3.09518
  in kB      -6.86713    -6.72229    -6.63787     0.10789     0.19077     0.01042
  external pressure =       -6.74 kB  Pullay stress =        0.00 kB
 VOLUME and BASIS-vectors are now :
 -----------------------------------------------------------------------------
  energy-cutoff  :      600.00
  volume of cell :      547.12
      direct lattice vectors                 reciprocal lattice vectors
     7.397641357  0.003455587 -0.000363230     0.135171121  0.016204312  0.009555323
    -0.886777713  7.392235981  0.008439120    -0.000061645  0.135234192  0.031078681
    -0.431458744 -2.298746949 10.001794759     0.000004961 -0.000113517  0.099956180
  length of vectors
     7.397642173  7.445240004 10.271625606     0.136473865  0.138759414  0.099956244

VASP's OUTCAR for polymorph S44, relaxed in r2SCAN+rVV10
  FREE ENERGIE OF THE ION-ELECTRON SYSTEM (eV)
  ---------------------------------------------------
  free  energy   TOTEN  =      -548.03628713 eV
  energy  without entropy=     -548.03628713  energy(sigma->0) =     -548.03628713
  in kB      -3.11868    -2.87835    -3.28584    -0.01234    -0.06397    -0.00349
  external pressure =       -3.09 kB  Pullay stress =        0.00 kB
 VOLUME and BASIS-vectors are now :
 -----------------------------------------------------------------------------
  energy-cutoff  :      600.00
  volume of cell :      540.03
      direct lattice vectors                 reciprocal lattice vectors
     7.377493080 -0.007312468  0.024647699     0.135533387  0.016920822  0.009214243
    -0.920354252  7.369761554  0.003940095     0.000028756  0.135676273  0.031645304
    -0.385953174 -2.316038998  9.930150616    -0.000336420 -0.000095833  0.100667980
  length of vectors
     7.377537877  7.427008337 10.203964315     0.136896002  0.139317900  0.100668588

VASP's OUTCAR for SrMoO4, relaxed in r2SCAN+D3(BJ)
  FREE ENERGIE OF THE ION-ELECTRON SYSTEM (eV)
  ---------------------------------------------------
  free  energy   TOTEN  =      -175.94125227 eV
  energy  without entropy=     -175.94125227  energy(sigma->0) =     -175.94125227
 Edisp (eV)   -1.06011
  in kB      -2.46411    -2.46411    -2.49878     0.00005    -0.00000     0.00000
  external pressure =       -2.48 kB  Pullay stress =        0.00 kB
 VOLUME and BASIS-vectors are now :
 -----------------------------------------------------------------------------
  energy-cutoff  :      600.00
  volume of cell :      173.23
      direct lattice vectors                 reciprocal lattice vectors
    -5.392308167  0.000000000  0.000000000    -0.185449342  0.000000000 -0.083925284
    -0.000000000  5.392308167  0.000000000     0.000000000  0.185449342 -0.083925284
     2.696154084 -2.696154084 -5.957680137     0.000000000  0.000000000 -0.167850569
  length of vectors
     5.392308167  5.392308167  7.073361740     0.203555672  0.203555672  0.167850569

VASP's OUTCAR for SrMoO4, relaxed in r2SCAN+D4
  FREE ENERGIE OF THE ION-ELECTRON SYSTEM (eV)
  ---------------------------------------------------
  free  energy   TOTEN  =      -175.74094172 eV
  energy  without entropy=     -175.74094172  energy(sigma->0) =     -175.74094172
  Edisp (eV):   -0.85707
  in kB      -2.41965    -2.41965    -2.46441     0.00005     0.00000     0.00000
  external pressure =       -2.43 kB  Pullay stress =        0.00 kB
 VOLUME and BASIS-vectors are now :
 -----------------------------------------------------------------------------
  energy-cutoff  :      600.00
  volume of cell :      173.72
      direct lattice vectors                 reciprocal lattice vectors
    -5.396723328  0.000000000  0.000000000    -0.185297622  0.000000000 -0.083825847
    -0.000000000  5.396723328  0.000000000     0.000000000  0.185297622 -0.083825847
     2.698361664 -2.698361664 -5.964747332     0.000000000  0.000000000 -0.167651695
  length of vectors
     5.396723328  5.396723328  7.080997251     0.203376453  0.203376453  0.167651695

VASP's OUTCAR for SrMoO4, relaxed in r2SCAN+rVV10
  FREE ENERGIE OF THE ION-ELECTRON SYSTEM (eV)
  ---------------------------------------------------
  free  energy   TOTEN  =      -172.25713475 eV
  energy  without entropy=     -172.25713475  energy(sigma->0) =     -172.25713475
  in kB      -2.71710    -2.71710    -2.70621    -0.00006    -0.00000     0.00000
  external pressure =       -2.71 kB  Pullay stress =        0.00 kB
 VOLUME and BASIS-vectors are now :
 -----------------------------------------------------------------------------
  energy-cutoff  :      600.00
  volume of cell :      172.66
      direct lattice vectors                 reciprocal lattice vectors
    -5.387419386 -0.000000000  0.000000000    -0.185617627 -0.000000000 -0.084051234
    -0.000000000  5.387419386 -0.000000000    -0.000000000  0.185617627 -0.084051234
     2.693709693 -2.693709693 -5.948752617    -0.000000000 -0.000000000 -0.168102469
  length of vectors
     5.387419386  5.387419386  7.063979156     0.203760922  0.203760922  0.168102469

VASP's OUTCAR for MoO3 (P2_1/c), relaxed in r2SCAN+D3(BJ)
  FREE ENERGIE OF THE ION-ELECTRON SYSTEM (eV)
  ---------------------------------------------------
  free  energy   TOTEN  =      -214.19978882 eV
  energy  without entropy=     -214.19978882  energy(sigma->0) =     -214.19978882
 Edisp (eV)   -1.23924
  in kB      -3.39509    -3.63227    -3.82604     0.00000     0.00000    -0.04592
  external pressure =       -3.62 kB  Pullay stress =        0.00 kB
 VOLUME and BASIS-vectors are now :
 -----------------------------------------------------------------------------
  energy-cutoff  :      600.00
  volume of cell :      205.07
      direct lattice vectors                 reciprocal lattice vectors
     0.000000000 -5.048988666  0.000000000    -0.000000000 -0.198059466  0.000000000
    -5.252434646  0.000000000 -0.016970320    -0.190359462 -0.000000000 -0.008801705
     0.357490266 -0.000000000 -7.731644245     0.000417823  0.000000000 -0.129319276
  length of vectors
     5.048988666  5.252462061  7.739904522     0.198059466  0.190562837  0.129319950

VASP's OUTCAR for MoO3 (P2_1/c), relaxed in r2SCAN+D4
  FREE ENERGIE OF THE ION-ELECTRON SYSTEM (eV)
  ---------------------------------------------------
  free  energy   TOTEN  =      -214.21546658 eV
  energy  without entropy=     -214.21546658  energy(sigma->0) =     -214.21546658
  Edisp (eV):   -1.25235
  in kB      -3.49519    -3.72690    -3.88217     0.00000     0.00000    -0.06482
  external pressure =       -3.70 kB  Pullay stress =        0.00 kB
 VOLUME and BASIS-vectors are now :
 -----------------------------------------------------------------------------
  energy-cutoff  :      600.00
  volume of cell :      205.50
      direct lattice vectors                 reciprocal lattice vectors
     0.000000000 -5.053577222  0.000000000     0.000000000 -0.197879632  0.000000000
    -5.253412539  0.000000000 -0.019315611    -0.190320441  0.000000000 -0.008708559
     0.354122070  0.000000000 -7.739129527     0.000475009  0.000000000 -0.129191763
  length of vectors
     5.053577222  5.253448048  7.747227135     0.197879632  0.190519577  0.129192636

VASP's OUTCAR for MoO3 (P2_1/c), relaxed in r2SCAN+rVV10
  FREE ENERGIE OF THE ION-ELECTRON SYSTEM (eV)
  ---------------------------------------------------
  free  energy   TOTEN  =      -209.39887569 eV
  energy  without entropy=     -209.39887569  energy(sigma->0) =     -209.39887569
  in kB      -3.67631    -3.78337    -4.33464     0.00000     0.00000    -0.08387
  external pressure =       -3.93 kB  Pullay stress =        0.00 kB
 VOLUME and BASIS-vectors are now :
 -----------------------------------------------------------------------------
  energy-cutoff  :      600.00
  volume of cell :      201.83
      direct lattice vectors                 reciprocal lattice vectors
     0.000000000 -5.007513983  0.000000000     0.000000000 -0.199699892  0.000000000
    -5.242461709  0.000000000  0.026637008    -0.190793269 -0.000000000 -0.008499759
     0.342588386 -0.000000000 -7.690048208    -0.000660875 -0.000000000 -0.130067638
  length of vectors
     5.007513983  5.242529380  7.697675509     0.199699892  0.190982506  0.130069317

VASP's OUTCAR for SnO2, relaxed in r2SCAN+D3(BJ)
  FREE ENERGIE OF THE ION-ELECTRON SYSTEM (eV)
  ---------------------------------------------------
  free  energy   TOTEN  =       -85.40254947 eV
  energy  without entropy=      -85.40254947  energy(sigma->0) =      -85.40254947
 Edisp (eV)   -0.62669
  in kB      -2.42096    -2.42096    -2.58840    -0.00000     0.00000     0.00000
  external pressure =       -2.48 kB  Pullay stress =        0.00 kB
 VOLUME and BASIS-vectors are now :
 -----------------------------------------------------------------------------
  energy-cutoff  :      600.00
  volume of cell :       72.13
      direct lattice vectors                 reciprocal lattice vectors
     0.000000000  0.000000000  3.198046118     0.000000000  0.000000000  0.312690925
     4.749246353  0.000000000  0.000000000     0.210559724  0.000000000  0.000000000
     0.000000000  4.749246353  0.000000000     0.000000000  0.210559724  0.000000000
  length of vectors
     3.198046118  4.749246353  4.749246353     0.312690925  0.210559724  0.210559724

VASP's OUTCAR for SnO2, relaxed in r2SCAN+D4
  FREE ENERGIE OF THE ION-ELECTRON SYSTEM (eV)
  ---------------------------------------------------
  free  energy   TOTEN  =       -85.37565831 eV
  energy  without entropy=      -85.37565831  energy(sigma->0) =      -85.37565831
  Edisp (eV):   -0.59931
  in kB      -2.44693    -2.44693    -2.63626     0.00000     0.00000     0.00000
  external pressure =       -2.51 kB  Pullay stress =        0.00 kB
 VOLUME and BASIS-vectors are now :
 -----------------------------------------------------------------------------
  energy-cutoff  :      600.00
  volume of cell :       72.18
      direct lattice vectors                 reciprocal lattice vectors
     0.000000000  0.000000000  3.198608236     0.000000000  0.000000000  0.312635974
     4.750435395  0.000000000  0.000000000     0.210507020  0.000000000  0.000000000
     0.000000000  4.750435395  0.000000000     0.000000000  0.210507020  0.000000000
  length of vectors
     3.198608236  4.750435395  4.750435395     0.312635974  0.210507020  0.210507020

VASP's OUTCAR for SnO2, relaxed in r2SCAN+rVV10
  FREE ENERGIE OF THE ION-ELECTRON SYSTEM (eV)
  ---------------------------------------------------
  free  energy   TOTEN  =       -83.34047095 eV
  energy  without entropy=      -83.34047095  energy(sigma->0) =      -83.34047095
  in kB      -1.64592    -1.64592    -1.64537     0.00000     0.00000     0.00000
  external pressure =       -1.65 kB  Pullay stress =        0.00 kB
 VOLUME and BASIS-vectors are now :
 -----------------------------------------------------------------------------
  energy-cutoff  :      600.00
  volume of cell :       72.13
      direct lattice vectors                 reciprocal lattice vectors
     0.000000000  0.000000000  3.200562580     0.000000000  0.000000000  0.312445070
     4.747256982  0.000000000  0.000000000     0.210647960  0.000000000  0.000000000
     0.000000000  4.747256982  0.000000000     0.000000000  0.210647960  0.000000000
  length of vectors
     3.200562580  4.747256982  4.747256982     0.312445070  0.210647960  0.210647960

VASP's OUTCAR for MoO3 (Pna2_1), relaxed in r2SCAN+D3(BJ)
  FREE ENERGIE OF THE ION-ELECTRON SYSTEM (eV)
  ---------------------------------------------------
  free  energy   TOTEN  =      -214.43239639 eV
  energy  without entropy=     -214.43239639  energy(sigma->0) =     -214.43239639
 Edisp (eV)   -1.46265
  in kB      -0.25023    -0.15443    -0.38558     0.00000     0.00000     0.00000
  external pressure =       -0.26 kB  Pullay stress =        0.00 kB
 VOLUME and BASIS-vectors are now :
 -----------------------------------------------------------------------------
  energy-cutoff  :      600.00
  volume of cell :      213.96
      direct lattice vectors                 reciprocal lattice vectors
     0.000000000 -5.383921074  0.000000000    -0.000000000 -0.185738235 -0.000000000
    -5.576593160  0.000000000  0.000000000    -0.179320953 -0.000000000 -0.000000000
     0.000000000  0.000000000 -7.126163813    -0.000000000 -0.000000000 -0.140327956
  length of vectors
     5.383921074  5.576593160  7.126163813     0.185738235  0.179320953  0.140327956

VASP's OUTCAR for MoO3 (Pna2_1), relaxed in r2SCAN+D4
  FREE ENERGIE OF THE ION-ELECTRON SYSTEM (eV)
  ---------------------------------------------------
  free  energy   TOTEN  =      -214.19131452 eV
  energy  without entropy=     -214.19131452  energy(sigma->0) =     -214.19131452
  Edisp (eV):   -1.22623
  in kB      -3.21603    -3.01428    -2.84947     0.00000     0.00000     0.00000
  external pressure =       -3.03 kB  Pullay stress =        0.00 kB
 VOLUME and BASIS-vectors are now :
 -----------------------------------------------------------------------------
  energy-cutoff  :      600.00
  volume of cell :      210.32
      direct lattice vectors                 reciprocal lattice vectors
     0.000000000 -5.332376705  0.000000000     0.000000000 -0.187533637  0.000000000
    -5.522820455  0.000000000  0.000000000    -0.181066904  0.000000000  0.000000000
     0.000000000  0.000000000 -7.141520690     0.000000000  0.000000000 -0.140026199
  length of vectors
     5.332376705  5.522820455  7.141520690     0.187533637  0.181066904  0.140026199

VASP's OUTCAR for MoO3 (Pna2_1), relaxed in r2SCAN+rVV10
  FREE ENERGIE OF THE ION-ELECTRON SYSTEM (eV)
  ---------------------------------------------------
  free  energy   TOTEN  =      -209.35139769 eV
  energy  without entropy=     -209.35139769  energy(sigma->0) =     -209.35139769
  in kB      -3.79423    -3.41637    -3.59739     0.00000     0.00000     0.00000
  external pressure =       -3.60 kB  Pullay stress =        0.00 kB
 VOLUME and BASIS-vectors are now :
 -----------------------------------------------------------------------------
  energy-cutoff  :      600.00
  volume of cell :      206.79
      direct lattice vectors                 reciprocal lattice vectors
     0.000000000 -5.280773288  0.000000000    -0.000000000 -0.189366206 -0.000000000
    -5.492334137  0.000000000  0.000000000    -0.182071952 -0.000000000 -0.000000000
     0.000000000  0.000000000 -7.129695829    -0.000000000 -0.000000000 -0.140258438
  length of vectors
     5.280773288  5.492334137  7.129695829     0.189366206  0.182071952  0.140258438
